# Ordering by a cluster expansion and Monte Carlo: TiRe6Si2O18

DFT here is VASP in r²SCAN+rVV10.

## The cells

The lattice of TiRe6Si2O18 (S1, framework F1), in its primitive cell (Å, degrees and fractional coordinates), with the shared sites' fillings Si 0.667, Ti 0.333
P-31m; a 4.634, b 4.634, c 4.584, α 90.0, β 90.0, γ 120.0
Re 0.667 0.333 0.500
Re 0.333 0.667 0.500
Si/Ti 0.000 0.000 0.000
O 0.315 0.000 0.764
O 0.000 0.315 0.764
O 0.685 0.685 0.764
O 0.685 0.000 0.236
O 0.315 0.315 0.236
O 0.000 0.685 0.236

The last line of VASP's OSZICAR on the fine mesh, in eV for the primitive cell
S1, 27 atoms: 1 F= -.51674405E+03 E0= -.51674405E+03  d E =-.923556E-08
O2, 54 atoms: 1 F= -.10330795E+04 E0= -.10330795E+04  d E =-.116867E-10
O3, 54 atoms: 1 F= -.10330158E+04 E0= -.10330158E+04  d E =-.965727E-13
O4, 54 atoms: 1 F= -.10330102E+04 E0= -.10330102E+04  d E =-.576655E-11
O5, 27 atoms: 1 F= -.51646223E+03 E0= -.51646223E+03  d E =-.273986E-14  mag=     1.9992
O6, 54 atoms: 1 F= -.10328558E+04 E0= -.10328558E+04  d E =-.355474E-11
O7, 54 atoms: 1 F= -.10328386E+04 E0= -.10328386E+04  d E =-.658144E-45  mag=     3.9997
F1-SQS, 54 atoms: 1 F= -.10326775E+04 E0= -.10326775E+04  d E =-.497807E-12
O9, 54 atoms: 1 F= -.10326674E+04 E0= -.10326674E+04  d E =-.132995E-13  mag=     1.9972
O10, 27 atoms: 1 F= -.51621152E+03 E0= -.51621152E+03  d E =-.297725E-13
O11, 27 atoms: 1 F= -.51620160E+03 E0= -.51620160E+03  d E =-.336405E-16
O12, 54 atoms: 1 F= -.10323944E+04 E0= -.10323944E+04  d E =-.795380E-11
O13, 54 atoms: 1 F= -.10322740E+04 E0= -.10322740E+04  d E =-.300521E-12
O14, 27 atoms: 1 F= -.51604851E+03 E0= -.51604851E+03  d E =-.246206E-11
O15, 27 atoms: 1 F= -.51596322E+03 E0= -.51596322E+03  d E =-.452952E-13

Orderings in DFT, in meV per atom from the lowest. Those without an earlier name are named O with their rank
| Ordering | Atoms | Space group | Volume (Å³/atom) | Gap in r²SCAN+rVV10 (eV) | DFT | Predicted with it left out |
| --- | --- | --- | --- | --- | --- | --- |
| S1 | 27 | P-31m | 9.52 | 0.195 | 0.00 | −0.88 |
| O2 | 54 | C2/c | 9.52 | 0.261 | 7.57 | 8.49 |
| O3 | 54 | P-1 | 9.52 | 0.375 | 8.75 | 10.65 |
| O4 | 54 | C2/m | 9.52 | 0.262 | 8.85 | 8.22 |
| O5 | 27 | C2/m | 9.56 | 0.396 | 10.44 | 12.93 |
| O6 | 54 | R-3m | 9.52 | 0.277 | 11.71 | 10.73 |
| O7 | 54 | P2_1/m | 9.55 | 0.641 | 12.03 | 12.16 |
| F1-SQS | 54 | C2/m | 9.52 | 0.282 | 15.01 | 16.81 |
| O9 | 54 | C2/m | 9.54 | 0.299 | 15.20 | 14.52 |
| O10 | 27 | P-3m1 | 9.52 | 0.283 | 19.72 | 19.72 |
| O11 | 27 | P-1 | 9.53 | 0.267 | 20.09 | 21.46 |
| O12 | 54 | C2/m | 9.52 | 0.279 | 20.25 | 15.95 |
| O13 | 54 | C2/m | 9.53 | 0.301 | 22.48 | 19.99 |
| O14 | 27 | R-3m | 9.53 | 0.310 | 25.76 | 24.81 |
| O15 | 27 | R-3m | 9.54 | 0.316 | 28.92 | 31.31 |

## The lowest new orderings as DFT relaxed them

O5: a 4.566, b 4.582, c 12.548, α 79.5, β 90.1, γ 90.7
Re 0.501 0.899 0.872
Re 0.501 0.771 0.128
Ti 0.001 0.335 0.000
O 0.764 0.553 0.886
O 0.764 0.439 0.114
O 0.729 1.000 0.000
O 0.224 0.795 0.762
O 0.273 0.671 0.000
O 0.224 0.557 0.238
Re 0.501 0.220 0.231
Re 0.501 0.112 0.447
Si 0.001 0.665 0.340
O 0.779 0.875 0.238
O 0.773 0.773 0.439
O 0.771 0.357 0.339
O 0.239 0.117 0.114
O 0.231 0.974 0.339
O 0.229 0.897 0.561
Re 0.501 0.558 0.553
Re 0.501 0.451 0.769
Si 0.001 0.005 0.660
O 0.773 0.212 0.561
O 0.779 0.114 0.762
O 0.771 0.696 0.661
O 0.229 0.458 0.439
O 0.231 0.314 0.661
O 0.239 0.231 0.886
Energy 10.44 meV per atom.

O10: a 4.614, b 8.021, c 8.021, α 60.0, β 90.0, γ 90.0
Re 0.499 0.671 0.333
Re 0.499 0.333 0.671
Si 0.998 0.666 0.666
O 0.228 0.769 0.461
O 0.228 0.461 0.769
O 0.241 0.443 0.443
O 0.770 0.897 0.204
O 0.770 0.563 0.563
O 0.770 0.204 0.897
Re 0.499 0.995 0.671
Re 0.499 0.671 0.995
Si 0.000 1.000 1.000
O 0.228 0.103 0.793
O 0.228 0.793 0.103
O 0.228 0.769 0.769
O 0.757 0.223 0.553
O 0.770 0.897 0.897
O 0.757 0.553 0.223
Re 0.499 0.333 0.995
Re 0.499 0.995 0.333
Ti 0.999 0.333 0.333
O 0.241 0.443 0.113
O 0.241 0.113 0.443
O 0.228 0.103 0.103
O 0.770 0.563 0.873
O 0.757 0.223 0.223
O 0.770 0.873 0.563
Energy 19.72 meV per atom.

O11: a 4.625, b 6.540, c 9.249, α 100.1, β 90.1, γ 110.6
Re 0.224 0.448 0.559
Re 0.776 0.552 0.441
Si 0.163 0.328 0.169
O 0.199 0.732 0.527
O 0.744 0.836 0.414
O 0.657 0.621 0.652
O 0.801 0.268 0.473
O 0.343 0.379 0.348
O 0.929 0.480 0.242
Re 0.560 0.117 0.894
Re 0.116 0.232 0.786
Ti 0.500 0.000 0.500
O 0.555 0.416 0.862
O 0.071 0.520 0.758
O 0.987 0.286 0.992
O 0.124 0.931 0.808
O 0.695 0.059 0.693
O 0.256 0.164 0.586
Re 0.884 0.768 0.214
Re 0.440 0.883 0.106
Si 0.837 0.672 0.831
O 0.876 0.069 0.192
O 0.396 0.176 0.092
O 0.305 0.941 0.307
O 0.445 0.584 0.138
O 0.013 0.714 0.008
O 0.604 0.824 0.908
Energy 20.09 meV per atom.

O14: a 6.539, b 6.540, c 6.539, α 75.6, β 75.6, γ 75.6
Re 0.164 0.504 0.833
Re 0.833 0.504 0.164
Si 0.001 0.002 0.000
O 0.363 0.365 0.034
O 0.034 0.365 0.363
O 0.027 0.721 0.026
O 0.304 0.305 0.632
O 0.974 0.287 0.974
O 0.633 0.305 0.303
Re 0.502 0.835 0.164
Re 0.164 0.835 0.502
Ti 0.333 0.335 0.333
O 0.693 0.694 0.381
O 0.382 0.694 0.692
O 0.363 0.035 0.363
O 0.640 0.641 0.947
O 0.304 0.634 0.303
O 0.947 0.641 0.639
Re 0.833 0.166 0.502
Re 0.502 0.166 0.833
Si 0.666 0.667 0.665
O 0.027 0.028 0.719
O 0.719 0.028 0.026
O 0.693 0.383 0.692
O 0.974 0.976 0.285
O 0.640 0.949 0.640
O 0.285 0.976 0.974
Energy 25.76 meV per atom.

O15: a 6.544, b 6.544, c 6.544, α 75.6, β 75.6, γ 75.6
Re 0.671 0.329 0.000
Re 0.329 0.671 0.000
Si 0.169 0.169 0.169
O 0.638 0.311 0.311
O 0.311 0.638 0.311
O 0.652 0.652 0.964
O 0.704 0.012 0.012
O 0.348 0.348 0.036
O 0.012 0.704 0.012
Re 0.000 0.671 0.329
Re 0.671 0.000 0.329
Ti 0.500 0.500 0.500
O 0.964 0.652 0.652
O 0.652 0.964 0.652
O 0.988 0.988 0.296
O 0.036 0.348 0.348
O 0.689 0.689 0.362
O 0.348 0.036 0.348
Re 0.329 0.000 0.671
Re 0.000 0.329 0.671
Si 0.831 0.831 0.831
O 0.296 0.988 0.988
O 0.988 0.296 0.988
O 0.311 0.311 0.638
O 0.362 0.689 0.689
O 0.012 0.012 0.704
O 0.689 0.362 0.689
Energy 28.92 meV per atom.

## Every temperature

Canonical Monte Carlo (mchammer), cooling 16 boxes of 12×12×12 cells with 1728 shared sites, for about 105 kept sweeps at each temperature. Energies are from the lowest ordering in DFT, and ± is the standard error over the boxes. Vibrations are left out. The random limit has 18.81 meV per atom (± 1.10 over refits). That ± is of its height over the lowest ordering's fitted energy. The limit has an entropy of 0.0707 k per atom, from which the rest is integrated. The entropy's error grows on cooling, and can take it below zero
| T (K) | Energy (meV/atom) | Heat capacity (k per shared site) | Entropy (k/atom) | Free energy (meV/atom) |
| --- | --- | --- | --- | --- |
| 40000 | 18.65 ± 0.01 | 0.001 ± 0.000 | 0.0707 | −225.05 |
| 16000 | 18.27 ± 0.01 | 0.004 ± 0.000 | 0.0705 | −78.95 |
| 9000 | 17.74 ± 0.01 | 0.016 ± 0.001 | 0.0700 | −36.53 |
| 6000 | 17.03 ± 0.01 | 0.040 ± 0.002 | 0.0688 | −18.56 |
| 4000 | 14.30 ± 0.05 | 0.652 ± 0.045 | 0.0622 | −7.15 |
| 3887 | 13.36 ± 0.06 | 0.907 ± 0.052 | 0.0595 | −6.56 |
| 3737 | 11.98 ± 0.04 | 0.828 ± 0.044 | 0.0553 | −5.82 |
| 3588 | 10.87 ± 0.03 | 0.757 ± 0.033 | 0.0517 | −5.13 |
| 3438 | 9.79 ± 0.03 | 0.673 ± 0.027 | 0.0482 | −4.48 |
| 3289 | 8.85 ± 0.02 | 0.620 ± 0.017 | 0.0449 | −3.88 |
| 3139 | 8.00 ± 0.02 | 0.611 ± 0.018 | 0.0419 | −3.32 |
| 3000 | 7.22 ± 0.02 | 0.546 ± 0.016 | 0.0389 | −2.84 |
| 2840 | 6.31 ± 0.02 | 0.616 ± 0.026 | 0.0353 | −2.33 |
| 2691 | 5.27 ± 0.05 | 0.672 ± 0.026 | 0.0309 | −1.90 |
| 2541 | 4.03 ± 0.06 | 0.755 ± 0.053 | 0.0254 | −1.54 |
| 2400 | 2.91 ± 0.05 | 0.696 ± 0.102 | 0.0202 | −1.26 |
| 2000 | 0.94 ± 0.07 | 0.276 ± 0.046 | 0.0096 | −0.73 |
| 1700 | 0.13 ± 0.03 | 0.098 ± 0.015 | 0.0045 | −0.54 |
| 1450 | −0.15 ± 0.02 | 0.037 ± 0.007 | 0.0025 | −0.46 |
| 1200 | −0.31 ± 0.02 | 0.017 ± 0.005 | 0.0011 | −0.42 |
| 1050 | −0.36 ± 0.01 | 0.005 ± 0.003 | 0.0005 | −0.41 |
| 900 | −0.38 ± 0.01 | 0.005 ± 0.003 | 0.0003 | −0.41 |
| 780 | −0.41 ± 0.01 | 0.007 ± 0.005 | −0.0001 | −0.40 |
| 680 | −0.41 ± 0.01 | 0.000 ± 0.000 | −0.0001 | −0.40 |
| 600 | −0.42 ± 0.01 | 0.006 ± 0.006 | −0.0002 | −0.41 |
| 520 | −0.42 ± 0.01 | 0.000 ± 0.000 | −0.0003 | −0.41 |
| 450 | −0.42 ± 0.01 | 0.000 ± 0.000 | −0.0003 | −0.41 |
| 390 | −0.42 ± 0.00 | 0.000 ± 0.000 | −0.0004 | −0.41 |
| 340 | −0.42 ± 0.00 | 0.000 ± 0.000 | −0.0004 | −0.41 |
| 300 | −0.42 ± 0.00 | 0.000 ± 0.000 | −0.0004 | −0.41 |
| 260 | −0.42 ± 0.00 | 0.000 ± 0.000 | −0.0004 | −0.42 |
| 225 | −0.42 ± 0.00 | 0.000 ± 0.000 | −0.0004 | −0.42 |
| 195 | −0.42 ± 0.00 | 0.000 ± 0.000 | −0.0004 | −0.42 |
| 170 | −0.42 ± 0.00 | 0.000 ± 0.000 | −0.0004 | −0.42 |
| 145 | −0.42 ± 0.00 | 0.000 ± 0.000 | −0.0004 | −0.42 |
| 125 | −0.42 ± 0.00 | 0.000 ± 0.000 | −0.0004 | −0.42 |
| 105 | −0.42 ± 0.00 | 0.000 ± 0.000 | −0.0004 | −0.42 |
| 90 | −0.42 ± 0.00 | 0.000 ± 0.000 | −0.0004 | −0.42 |
| 75 | −0.42 ± 0.00 | 0.000 ± 0.000 | −0.0004 | −0.42 |
| 62 | −0.42 ± 0.00 | 0.000 ± 0.000 | −0.0004 | −0.42 |
| 50 | −0.42 ± 0.00 | 0.000 ± 0.000 | −0.0004 | −0.42 |
| 40 | −0.42 ± 0.00 | 0.000 ± 0.000 | −0.0004 | −0.42 |

Order of Si/Ti in those boxes. α is the Warren–Cowley parameter of a shell, with its number of neighbours: negative where unlike neighbours are commoner than by chance. The strongest wave's share of the occupations' variance, and the correlation beyond a quarter of the box along each axis (a root mean square), are near 0 without long-range order
| T (K) | α at 4.58 Å (2) | α at 4.63 Å (6) | α at 6.52 Å (12) | α at 8.03 Å (6) | α at 9.17 Å (2) | Strongest wave | Far along a | Far along b | Far along c |
| --- | --- | --- | --- | --- | --- | --- | --- | --- | --- |
| 40000 | 0.006 | 0.008 | −0.009 | 0.000 | −0.002 | 0.008 | 0.03 | 0.02 | 0.02 |
| 16000 | 0.013 | 0.022 | −0.017 | 0.003 | 0.002 | 0.009 | 0.03 | 0.03 | 0.02 |
| 9000 | 0.015 | 0.043 | −0.034 | 0.007 | 0.008 | 0.009 | 0.03 | 0.03 | 0.02 |
| 6000 | 0.006 | 0.074 | −0.057 | 0.024 | 0.020 | 0.011 | 0.03 | 0.03 | 0.03 |
| 4000 | −0.096 | 0.208 | −0.156 | 0.129 | 0.101 | 0.061 | 0.07 | 0.07 | 0.07 |
| 3887 | −0.139 | 0.256 | −0.195 | 0.177 | 0.143 | 0.104 | 0.11 | 0.11 | 0.10 |
| 3737 | −0.204 | 0.326 | −0.250 | 0.247 | 0.208 | 0.176 | 0.18 | 0.18 | 0.18 |
| 3588 | −0.255 | 0.383 | −0.293 | 0.304 | 0.258 | 0.232 | 0.24 | 0.24 | 0.23 |
| 3438 | −0.301 | 0.437 | −0.332 | 0.358 | 0.304 | 0.282 | 0.29 | 0.29 | 0.28 |
| 3289 | −0.341 | 0.485 | −0.365 | 0.405 | 0.342 | 0.325 | 0.34 | 0.34 | 0.32 |
| 3139 | −0.372 | 0.528 | −0.393 | 0.447 | 0.375 | 0.360 | 0.37 | 0.38 | 0.36 |
| 3000 | −0.399 | 0.569 | −0.415 | 0.489 | 0.400 | 0.387 | 0.41 | 0.41 | 0.38 |
| 2840 | −0.426 | 0.618 | −0.438 | 0.540 | 0.425 | 0.415 | 0.46 | 0.46 | 0.40 |
| 2691 | −0.448 | 0.675 | −0.457 | 0.607 | 0.445 | 0.435 | 0.53 | 0.54 | 0.41 |
| 2541 | −0.466 | 0.745 | −0.472 | 0.693 | 0.453 | 0.439 | 0.64 | 0.64 | 0.39 |
| 2400 | −0.478 | 0.808 | −0.482 | 0.775 | 0.454 | 0.453 | 0.74 | 0.74 | 0.39 |
| 2000 | −0.494 | 0.921 | −0.495 | 0.911 | 0.499 | 0.484 | 0.90 | 0.90 | 0.41 |
| 1700 | −0.498 | 0.969 | −0.498 | 0.966 | 0.502 | 0.495 | 0.97 | 0.97 | 0.41 |
| 1450 | −0.499 | 0.984 | −0.499 | 0.983 | 0.505 | 0.498 | 0.98 | 0.98 | 0.42 |
| 1200 | −0.500 | 0.993 | −0.500 | 0.993 | 0.506 | 0.500 | 0.99 | 0.99 | 0.42 |
| 1050 | −0.500 | 0.996 | −0.500 | 0.996 | 0.507 | 0.501 | 1.00 | 1.00 | 0.42 |
| 900 | −0.500 | 0.998 | −0.500 | 0.998 | 0.507 | 0.501 | 1.00 | 1.00 | 0.42 |
| 780 | −0.500 | 0.999 | −0.500 | 0.999 | 0.508 | 0.502 | 1.00 | 1.00 | 0.42 |
| 680 | −0.500 | 0.999 | −0.500 | 0.999 | 0.507 | 0.502 | 1.00 | 1.00 | 0.42 |
| 600 | −0.500 | 1.000 | −0.500 | 1.000 | 0.508 | 0.502 | 1.00 | 1.00 | 0.42 |
| 520 | −0.500 | 1.000 | −0.500 | 1.000 | 0.508 | 0.502 | 1.00 | 1.00 | 0.42 |
| 450 | −0.500 | 1.000 | −0.500 | 1.000 | 0.508 | 0.502 | 1.00 | 1.00 | 0.42 |
| 390 | −0.500 | 1.000 | −0.500 | 1.000 | 0.508 | 0.502 | 1.00 | 1.00 | 0.42 |
| 340 | −0.500 | 1.000 | −0.500 | 1.000 | 0.508 | 0.502 | 1.00 | 1.00 | 0.42 |
| 300 | −0.500 | 1.000 | −0.500 | 1.000 | 0.508 | 0.502 | 1.00 | 1.00 | 0.42 |
| 260 | −0.500 | 1.000 | −0.500 | 1.000 | 0.508 | 0.502 | 1.00 | 1.00 | 0.42 |
| 225 | −0.500 | 1.000 | −0.500 | 1.000 | 0.508 | 0.502 | 1.00 | 1.00 | 0.42 |
| 195 | −0.500 | 1.000 | −0.500 | 1.000 | 0.508 | 0.502 | 1.00 | 1.00 | 0.42 |
| 170 | −0.500 | 1.000 | −0.500 | 1.000 | 0.508 | 0.502 | 1.00 | 1.00 | 0.42 |
| 145 | −0.500 | 1.000 | −0.500 | 1.000 | 0.508 | 0.502 | 1.00 | 1.00 | 0.42 |
| 125 | −0.500 | 1.000 | −0.500 | 1.000 | 0.508 | 0.502 | 1.00 | 1.00 | 0.42 |
| 105 | −0.500 | 1.000 | −0.500 | 1.000 | 0.508 | 0.502 | 1.00 | 1.00 | 0.42 |
| 90 | −0.500 | 1.000 | −0.500 | 1.000 | 0.508 | 0.502 | 1.00 | 1.00 | 0.42 |
| 75 | −0.500 | 1.000 | −0.500 | 1.000 | 0.508 | 0.502 | 1.00 | 1.00 | 0.42 |
| 62 | −0.500 | 1.000 | −0.500 | 1.000 | 0.508 | 0.502 | 1.00 | 1.00 | 0.42 |
| 50 | −0.500 | 1.000 | −0.500 | 1.000 | 0.508 | 0.502 | 1.00 | 1.00 | 0.42 |
| 40 | −0.500 | 1.000 | −0.500 | 1.000 | 0.508 | 0.502 | 1.00 | 1.00 | 0.42 |

The three sizes side by side, as 6×6×6 / 6×12×12 / 12×12×12 cells, with about 2667 / 331 / 105 kept sweeps at each temperature. A larger box whose energy stays above a smaller one's may have fallen out of equilibrium, and its entropy is then too high
| T (K) | Energy (meV/atom) | Heat capacity (k per shared site) | Strongest wave of Si/Ti |
| --- | --- | --- | --- |
| 40000 | 18.64 / 18.63 / 18.65 | 0.00 / 0.00 / 0.00 | 0.05 / 0.02 / 0.01 |
| 16000 | 18.27 / 18.27 / 18.27 | 0.00 / 0.00 / 0.00 | 0.05 / 0.02 / 0.01 |
| 9000 | 17.74 / 17.75 / 17.74 | 0.01 / 0.01 / 0.02 | 0.05 / 0.02 / 0.01 |
| 6000 | 16.99 / 17.00 / 17.03 | 0.05 / 0.04 / 0.04 | 0.06 / 0.02 / 0.01 |
| 4000 | 13.97 / 14.08 / 14.30 | 0.55 / 0.60 / 0.65 | 0.13 / 0.08 / 0.06 |
| 3887 | 13.25 / 13.31 / 13.36 | 0.66 / 0.75 / 0.91 | 0.16 / 0.11 / 0.10 |
| 3737 | 12.28 / 12.11 / 11.98 | 0.76 / 0.85 / 0.83 | 0.20 / 0.17 / 0.18 |
| 3588 | 11.13 / 10.90 / 10.87 | 0.78 / 0.78 / 0.76 | 0.25 / 0.23 / 0.23 |
| 3438 | 10.08 / 9.85 / 9.79 | 0.77 / 0.72 / 0.67 | 0.29 / 0.28 / 0.28 |
| 3289 | 9.09 / 8.85 / 8.85 | 0.70 / 0.65 / 0.62 | 0.33 / 0.32 / 0.33 |
| 3139 | 8.07 / 7.93 / 8.00 | 0.65 / 0.61 / 0.61 | 0.37 / 0.36 / 0.36 |
| 3000 | 7.13 / 7.07 / 7.22 | 0.75 / 0.67 / 0.55 | 0.40 / 0.38 / 0.39 |
| 2840 | 5.99 / 6.00 / 6.31 | 0.86 / 0.73 / 0.62 | 0.42 / 0.41 / 0.41 |
| 2691 | 4.29 / 5.00 / 5.27 | 1.02 / 0.76 / 0.67 | 0.49 / 0.41 / 0.44 |
| 2541 | 2.88 / 3.87 / 4.03 | 0.87 / 0.80 / 0.75 | 0.54 / 0.43 / 0.44 |
| 2400 | 1.84 / 2.82 / 2.91 | 0.58 / 0.73 / 0.70 | 0.55 / 0.45 / 0.45 |
| 2000 | 0.24 / 0.74 / 0.94 | 0.28 / 0.29 / 0.28 | 0.57 / 0.48 / 0.48 |
| 1700 | −0.26 / −0.02 / 0.13 | 0.10 / 0.17 / 0.10 | 0.58 / 0.49 / 0.49 |
| 1450 | −0.41 / −0.29 / −0.15 | 0.01 / 0.04 / 0.04 | 0.58 / 0.50 / 0.50 |
| 1200 | −0.42 / −0.40 / −0.31 | 0.00 / 0.01 / 0.02 | 0.58 / 0.50 / 0.50 |
| 1050 | −0.42 / −0.42 / −0.36 | 0.00 / 0.00 / 0.01 | 0.58 / 0.50 / 0.50 |
| 900 | −0.42 / −0.42 / −0.38 | 0.00 / 0.00 / 0.00 | 0.58 / 0.50 / 0.50 |
| 780 | −0.42 / −0.42 / −0.41 | 0.00 / 0.00 / 0.01 | 0.58 / 0.50 / 0.50 |
| 680 | −0.42 / −0.42 / −0.41 | 0.00 / 0.00 / 0.00 | 0.58 / 0.50 / 0.50 |
| 600 | −0.42 / −0.42 / −0.42 | 0.00 / 0.00 / 0.01 | 0.58 / 0.50 / 0.50 |
| 520 | −0.42 / −0.42 / −0.42 | 0.00 / 0.00 / 0.00 | 0.58 / 0.50 / 0.50 |
| 450 | −0.42 / −0.42 / −0.42 | 0.00 / 0.00 / 0.00 | 0.58 / 0.50 / 0.50 |
| 390 | −0.42 / −0.42 / −0.42 | 0.00 / 0.00 / 0.00 | 0.58 / 0.50 / 0.50 |
| 340 | −0.42 / −0.42 / −0.42 | 0.00 / 0.00 / 0.00 | 0.58 / 0.50 / 0.50 |
| 300 | −0.42 / −0.42 / −0.42 | 0.00 / 0.00 / 0.00 | 0.58 / 0.50 / 0.50 |
| 260 | −0.42 / −0.42 / −0.42 | 0.00 / 0.00 / 0.00 | 0.58 / 0.50 / 0.50 |
| 225 | −0.42 / −0.42 / −0.42 | 0.00 / 0.00 / 0.00 | 0.58 / 0.50 / 0.50 |
| 195 | −0.42 / −0.42 / −0.42 | 0.00 / 0.00 / 0.00 | 0.58 / 0.50 / 0.50 |
| 170 | −0.42 / −0.42 / −0.42 | 0.00 / 0.00 / 0.00 | 0.58 / 0.50 / 0.50 |
| 145 | −0.42 / −0.42 / −0.42 | 0.00 / 0.00 / 0.00 | 0.58 / 0.50 / 0.50 |
| 125 | −0.42 / −0.42 / −0.42 | 0.00 / 0.00 / 0.00 | 0.58 / 0.50 / 0.50 |
| 105 | −0.42 / −0.42 / −0.42 | 0.00 / 0.00 / 0.00 | 0.58 / 0.50 / 0.50 |
| 90 | −0.42 / −0.42 / −0.42 | 0.00 / 0.00 / 0.00 | 0.58 / 0.50 / 0.50 |
| 75 | −0.42 / −0.42 / −0.42 | 0.00 / 0.00 / 0.00 | 0.58 / 0.50 / 0.50 |
| 62 | −0.42 / −0.42 / −0.42 | 0.00 / 0.00 / 0.00 | 0.58 / 0.50 / 0.50 |
| 50 | −0.42 / −0.42 / −0.42 | 0.00 / 0.00 / 0.00 | 0.58 / 0.50 / 0.50 |
| 40 | −0.42 / −0.42 / −0.42 | 0.00 / 0.00 / 0.00 | 0.58 / 0.50 / 0.50 |
